# Self-consistent phonons for F1-1: Zn3Ga8Co

Its self-consistent runs, the preliminary ones and those for corrections included. Energies and band edges depend on the cutoff and k-points, and different programs and functionals share no zero
| Program | Functional | Cutoff (eV) | Cell | Å³/atom | k-points | Energy (eV) | Pressure (GPa) | Largest force (eV/Å) |
| --- | --- | --- | --- | --- | --- | --- | --- | --- |
| Our DFT code | r2scan+rvv10 | 500 | Co1Zn3Ga8 | 15.777 | 12 | −45417.47235 | −0.017 | 0.0802 |
| Our DFT code | r2scan+rvv10 | 500 | Co1Zn3Ga8 | 15.728 | 27 | −45417.56017 | −0.004 | 0.0006 |
| Our DFT code | r2scan+rvv10 | 500 | Co1Zn3Ga8 | 15.728 | 59 | −45417.54694 | 0.011 | 0.0216 |
| Our DFT code | r2scan+rvv10 | 500 | Co1Zn3Ga8 | 15.741 | 59 | −45417.54830 | 0.009 | 0.0091 |
| Our DFT code | r2scan+rvv10 | 500 | Co1Zn3Ga8 | 15.741 | 64 | −45417.55823 | 0.030 | 0.0583 |
| Our DFT code | r2scan+rvv10 | 500 | Co4Zn12Ga32 | 16.047 | 16 | −181667.86417 | −0.153 | 1.7163 |
| Our DFT code | r2scan+rvv10 | 500 | Co4Zn12Ga32 | 16.047 | 16 | −181668.50424 | −0.507 | 1.3584 |
| Our DFT code | r2scan+rvv10 | 500 | Co4Zn12Ga32 | 16.047 | 16 | −181668.08597 | 0.056 | 2.1243 |
| Our DFT code | r2scan+rvv10 | 500 | Co4Zn12Ga32 | 16.047 | 16 | −181668.41783 | −0.604 | 1.7087 |
| Our DFT code | r2scan+rvv10 | 500 | Co4Zn12Ga32 | 16.047 | 16 | −181667.98373 | −0.007 | 1.8842 |
| Our DFT code | r2scan+rvv10 | 500 | Co4Zn12Ga32 | 16.047 | 16 | −181668.38639 | −0.326 | 1.1875 |
| Our DFT code | r2scan+rvv10 | 500 | Co4Zn12Ga32 | 16.047 | 16 | −181667.98286 | −0.378 | 1.4017 |
| Our DFT code | r2scan+rvv10 | 500 | Co4Zn12Ga32 | 16.047 | 16 | −181668.50083 | −0.265 | 1.2225 |
| Our DFT code | r2scan+rvv10 | 500 | Co4Zn12Ga32 | 16.047 | 16 | −181668.43424 | −0.407 | 1.2429 |
| Our DFT code | r2scan+rvv10 | 500 | Co4Zn12Ga32 | 16.047 | 16 | −181668.76402 | −0.465 | 1.1175 |
| Our DFT code | r2scan+rvv10 | 500 | Co4Zn12Ga32 | 16.047 | 16 | −181668.49066 | −0.335 | 1.1541 |
| Our DFT code | r2scan+rvv10 | 500 | Co4Zn12Ga32 | 16.047 | 16 | −181667.87449 | −0.201 | 1.5662 |
